# Local structure and the atoms' vibrations: Al3Co2Cu9B2P2Cl36, polymorph F3

The nominal charges in Al3Co2Cu9B2P2Cl36 are Al +3, Co +3, Cu +1, B +3, P +3 and Cl -1.

Local structure and the atoms' vibrations of polymorph F3: near contacts, from the learned potential's harmonic phonons
Polymorph F3 is an ensemble of orderings, and the values are those of ordering F3-2 (P1, 54 atoms) alone. It stands for 71% of the weight at 300 K, which is its own and that of any other orderings that weren't calculated and are assigned to it. It is periodic, so disorder among the sites isn't included.
| Pair | Contacts in the primitive cell | Mean length (Å) | Static variance (Å²) | Thermal σ² at 20 K (Å²) | At 300 K | Range of lengths (Å) | Range of σ² at 300 K |
| --- | --- | --- | --- | --- | --- | --- | --- |
| B–Cl | 8 | 1.855 | 0.0004 | 0.0031 | 0.0036 | 1.824 to 1.894 | 0.0033 to 0.0041 |
| Al–Cl | 12 | 2.145 | 0.0006 | 0.0023 | 0.0030 | 2.095 to 2.166 | 0.0025 to 0.0032 |
| P–Cl | 7 | 1.970 | 0.0018 | 0.0018 | 0.0020 | 1.929 to 2.026 | 0.0018 to 0.0024 |
| Cu–P | 1 | 2.165 | 0.0000 | 0.0024 | 0.0044 | 2.165 to 2.165 | 0.0044 to 0.0044 |
| Co–Cl | 8 | 2.285 | 0.0011 | 0.0026 | 0.0044 | 2.236 to 2.338 | 0.0036 to 0.0057 |
| Cu–Cl from 2.14 Å | 32 | 2.332 | 0.0051 | 0.0042 | 0.0150 | 2.141 to 2.478 | 0.0041 to 0.0940 |
| Cu–Cl from 2.78 Å | 1 | 2.777 | 0.0000 | 0.0107 | 0.0833 | 2.777 to 2.777 | 0.0833 to 0.0833 |
| Cu–Cu | 1 | 2.552 | 0.0000 | 0.0040 | 0.0140 | 2.552 to 2.552 | 0.0140 to 0.0140 |

The atoms' vibrations in ordering F3-2, where β is the reduced partition function ratio for a nominal isotope one unit heavier than the element's mean mass
| Element | Kinetic energy at 300 K (meV) | Mean force constant (N/m) | 1000 ln β per mass unit at 300 K | At 600 K |
| --- | --- | --- | --- | --- |
| B | 66.41 | 278 | 90.52 | 25.42 |
| Al | 50.37 | 270 | 16.02 | 4.27 |
| P | 54.84 | 447 | 19.43 | 5.32 |
| Cl | 42.59 | 114 | 4.05 | 1.06 |
| Co | 41.88 | 150 | 2.00 | 0.51 |
| Cu | 39.92 | 59 | 0.68 | 0.17 |

Limits and warnings
The motion is harmonic, so the peaks are symmetric. These values have no error bar of their own.
The potential has no spins, so magnetic order, its heat capacity and its coupling to the lattice are left out.
In ordering F3-2 55% of the rms force at 600 K isn't harmonic, so its values at that temperature and above are rough.
For Cu in ordering F3-2 57% of the rms force isn't harmonic at 300 K, so that element's motion is rough from there.
In ordering F3-1 43% of the rms force at 300 K isn't harmonic, so its values at that temperature and above are rough.
No separate long-range electric term is added to the phonons, so the splitting of longitudinal from transverse optical modes is missing at Γ and rough near it.
Neutrons are strongly absorbed by natural B, and that absorption is left out.

Wall time and hardware
The phonons, the pair distributions and the neutron spectra together, in the learned potential, for ordering F3-2 (54 atoms in the cell): 36 s on one H100 and 20 CPU cores, both shared with up to five other calculations.
The phonons, the pair distributions and the neutron spectra together, in the learned potential, for ordering F3-1 (54 atoms in the cell): 35 s on one H100 and 20 CPU cores, both shared with up to five other calculations.
